# More states and competing phases in DFT: CsNa5O3

DFT here is VASP in r²SCAN+rVV10.

Cs3O, as DFT relaxed it:
P63/mcm; a 8.745, b 8.745, c 7.338, α 90.0, β 90.0, γ 120.0
Cs 6g 0.000 0.248 0.750
O 2b 0.000 0.000 0.000
Cs has 2 O at 2.84 Å.

The relaxation of Cs3O on the coarser k-mesh, printed by the script:
step   energy/eV  volume/Å³  force/(eV/Å)  pressure/GPa  cycles
   1  -176.35977    498.011        0.0465        -0.232      12
   2   -176.3605    488.106        0.0512          -0.2      13
   3  -176.37758    485.387        0.0194         0.055      13
   4  -176.37826    486.017        0.0015        -0.003      13

VASP's OSZICAR for Cs3O, on the final 5×5×5 k-mesh:
       N       E                     dE             d eps       ncg     rms          rms(c)
DAV:   1    -0.176754487784E+03   -0.17675E+03   -0.55015E+00  1872   0.152E+01    0.617E+00
DAV:   2    -0.176514269930E+03    0.24022E+00   -0.51644E+00  2024   0.100E+01    0.529E+00
DAV:   3    -0.176371455071E+03    0.14281E+00   -0.59139E-01  1784   0.394E+00    0.360E+00
DAV:   4    -0.176460181382E+03   -0.88726E-01   -0.10304E+00  2200   0.360E+00    0.528E+00
DAV:   5    -0.176374311335E+03    0.85870E-01   -0.26889E-01  1840   0.222E+00    0.218E+00
DAV:   6    -0.176374941207E+03   -0.62987E-03   -0.12452E-02  1792   0.406E-01    0.232E+00
DAV:   7    -0.176365738077E+03    0.92031E-02   -0.86427E-02  2136   0.108E+00    0.170E+00
DAV:   8    -0.176366472594E+03   -0.73452E-03   -0.74546E-03  2080   0.393E-01    0.131E+00
DAV:   9    -0.176365253564E+03    0.12190E-02   -0.17467E-03  2192   0.170E-01    0.770E-01
DAV:  10    -0.176364594660E+03    0.65890E-03   -0.29462E-03  2120   0.203E-01    0.758E-02
DAV:  11    -0.176364619900E+03   -0.25240E-04   -0.17591E-04  1856   0.663E-02    0.105E-01
DAV:  12    -0.176364634403E+03   -0.14503E-04   -0.33478E-04  2304   0.770E-02    0.113E-01
DAV:  13    -0.176364614153E+03    0.20250E-04   -0.61733E-05  1888   0.367E-02    0.690E-02
DAV:  14    -0.176364610893E+03    0.32603E-05   -0.20142E-05  1992   0.166E-02    0.261E-02
DAV:  15    -0.176364610714E+03    0.17858E-06   -0.96948E-07  1088   0.608E-03
   1 F= -.17636461E+03 E0= -.17635593E+03  d E =-.173566E-01

Cs11O3, as DFT relaxed it:
P21/c; a 17.390, b 9.340, c 23.647, α 90.0, β 99.8, γ 90.0
Cs 4e 0.781 0.617 0.177
Cs 4e 0.066 0.305 0.933
Cs 4e 0.316 0.238 0.469
Cs 4e 0.570 0.429 0.119
Cs 4e 0.152 0.171 0.151
Cs 4e 0.238 0.922 0.669
Cs 4e 0.162 0.899 0.954
Cs 4e 0.696 0.522 0.659
Cs 4e 0.473 0.825 0.100
Cs 4e 0.909 0.941 0.216
Cs 4e 0.380 0.280 0.742
O 4e 0.224 0.159 0.736
O 4e 0.618 0.797 0.635
O 4e 0.179 0.353 0.395
Cs has 1 to 3 O at 2.70–2.96 Å.

The relaxation of Cs11O3 on the coarser k-mesh, printed by the script:
step    energy/eV  volume/Å³  force/(eV/Å)  pressure/GPa  cycles
   1  -1268.25566   3932.537        0.1385        -0.182      18
   2  -1268.28644   3854.404        0.1335        -0.143      13
   3  -1268.36924   3803.338        0.0346        -0.038      14
   4  -1268.36901   3803.338        0.0362        -0.032      13
   5  -1268.35894   3727.771        0.0266         0.016      13
   6  -1268.38039   3812.173        0.0063        -0.014      13
   7  -1268.38132   3784.455        0.0072         0.014      14

VASP's OSZICAR for Cs11O3, on the final 4×2×2 k-mesh:
       N       E                     dE             d eps       ncg     rms          rms(c)
DAV:   1    -0.127016405354E+04   -0.12702E+04   -0.30248E+01  8400   0.840E+00    0.231E+01
DAV:   2    -0.126869653373E+04    0.14675E+01   -0.18290E+01  9285   0.853E+00    0.898E+00
DAV:   3    -0.126853317554E+04    0.16336E+00   -0.32545E+00 10260   0.338E+00    0.536E+00
DAV:   4    -0.126848120616E+04    0.51969E-01   -0.32431E-01  8520   0.122E+00    0.119E+00
DAV:   5    -0.126848865425E+04   -0.74481E-02   -0.10052E-01 10590   0.453E-01    0.169E+00
DAV:   6    -0.126848944966E+04   -0.79541E-03   -0.60806E-03 10440   0.160E-01    0.144E+00
DAV:   7    -0.126848786574E+04    0.15839E-02   -0.22054E-02 10890   0.254E-01    0.117E+00
DAV:   8    -0.126848812423E+04   -0.25849E-03   -0.28547E-03  8940   0.125E-01    0.902E-01
DAV:   9    -0.126848836103E+04   -0.23680E-03   -0.44973E-04 11130   0.560E-02    0.755E-01
DAV:  10    -0.126848841547E+04   -0.54442E-04   -0.72633E-05  6690   0.174E-02    0.644E-01
DAV:  11    -0.126848832228E+04    0.93190E-04   -0.20061E-04  8220   0.331E-02    0.444E-01
DAV:  12    -0.126848823969E+04    0.82589E-04   -0.43742E-04  9510   0.316E-02    0.223E-01
DAV:  13    -0.126848823994E+04   -0.24981E-06   -0.26109E-05  5385   0.124E-02
   1 F= -.12684882E+04 E0= -.12684008E+04  d E =-.174939E+00

CsNaO, as DFT relaxed it:
P4/nmm (origin choice 1); a 3.901, b 3.901, c 8.086, α 90.0, β 90.0, γ 90.0
Cs 2c 0.500 0.000 0.676
Na 2a 0.000 0.000 0.000
O 2c 0.000 0.500 0.839
Cs has 4 O at 3.06 Å; Na has 4 O at 2.34 Å.

The relaxation of CsNaO on the coarser k-mesh, printed by the script:
step  energy/eV  volume/Å³  force/(eV/Å)  pressure/GPa  cycles
   1  -78.38874    125.021        0.1217        -0.699       9
   2   -78.3909    122.537        0.1075        -0.104      12
   3  -78.39642    122.931        0.0406          0.14      16
   4  -78.39686    123.016         0.011         0.017      17

VASP's OSZICAR for CsNaO, on the final 6×6×3 k-mesh:
       N       E                     dE             d eps       ncg     rms          rms(c)
DAV:   1    -0.784861757453E+02   -0.78486E+02   -0.14373E+00  1500   0.883E+00    0.371E+00
DAV:   2    -0.784037716209E+02    0.82404E-01   -0.28992E-01  2136   0.487E+00    0.199E+00
DAV:   3    -0.783988973635E+02    0.48743E-02   -0.25056E-02  2056   0.159E+00    0.768E-01
DAV:   4    -0.783977609593E+02    0.11364E-02   -0.23400E-03  1848   0.406E-01    0.296E-01
DAV:   5    -0.783976227580E+02    0.13820E-03   -0.72375E-04  2056   0.188E-01    0.186E-01
DAV:   6    -0.783976092532E+02    0.13505E-04   -0.35067E-05  1820   0.582E-02    0.931E-02
DAV:   7    -0.783975947047E+02    0.14548E-04   -0.14853E-05  1844   0.456E-02    0.199E-02
DAV:   8    -0.783975934860E+02    0.12187E-05   -0.18123E-06  1092   0.115E-02
   1 F= -.78397593E+02 E0= -.78397593E+02  d E =-.957146E-17

Cs9O2, as DFT relaxed it:
P21/m; a 8.802, b 14.715, c 12.813, α 90.0, β 109.8, γ 90.0
Cs 4f 0.274 0.113 0.560
Cs 4f 0.037 0.122 0.804
Cs 2e 0.962 0.250 0.080
Cs 2e 0.845 0.250 0.495
Cs 2e 0.424 0.250 0.858
Cs 4f 0.382 0.388 0.127
O 2e 0.856 0.750 0.338
O 2e 0.795 0.750 0.016
Cs has 1 or 2 O at 2.77–2.99 Å.

The relaxation of Cs9O2 on the coarser k-mesh, printed by the script:
step   energy/eV  volume/Å³  force/(eV/Å)  pressure/GPa  cycles
   1   -510.0005   1613.474        0.1048        -0.123      13
   2  -510.01312   1581.416        0.1054        -0.075      15
   3  -510.05802   1564.359        0.0555         -0.02      13
   4  -510.08067   1554.318        0.0159         0.012      12
   5  -510.09213   1555.871        0.0149         0.016      14
   6  -510.09515   1561.198        0.0082         0.002      11

VASP's OSZICAR for Cs9O2, on the final 4×3×3 k-mesh:
       N       E                     dE             d eps       ncg     rms          rms(c)
DAV:   1    -0.510773889258E+03   -0.51077E+03   -0.10833E+01  3824   0.819E+00    0.137E+01
DAV:   2    -0.510378082576E+03    0.39581E+00   -0.53648E+00  4544   0.639E+00    0.644E+00
DAV:   3    -0.510341639201E+03    0.36443E-01   -0.11680E+00  4648   0.310E+00    0.353E+00
DAV:   4    -0.510318558869E+03    0.23080E-01   -0.14089E-01  3976   0.120E+00    0.543E-01
DAV:   5    -0.510321321284E+03   -0.27624E-02   -0.49727E-02  5152   0.459E-01    0.108E+00
DAV:   6    -0.510322210195E+03   -0.88891E-03   -0.34527E-03  4928   0.118E-01    0.109E+00
DAV:   7    -0.510324667957E+03   -0.24578E-02   -0.48795E-03  4888   0.147E-01    0.987E-01
DAV:   8    -0.510321286485E+03    0.33815E-02   -0.18374E-02  4264   0.376E-01    0.858E-01
DAV:   9    -0.510321304921E+03   -0.18436E-04   -0.96279E-04  4096   0.940E-02    0.625E-01
DAV:  10    -0.510321274615E+03    0.30306E-04   -0.10108E-04  4424   0.356E-02    0.448E-01
DAV:  11    -0.510321221364E+03    0.53251E-04   -0.73200E-05  3184   0.244E-02    0.426E-01
DAV:  12    -0.510321148225E+03    0.73139E-04   -0.12417E-04  4104   0.238E-02    0.219E-01
DAV:  13    -0.510321105467E+03    0.42758E-04   -0.17805E-04  4200   0.258E-02    0.658E-02
DAV:  14    -0.510321108266E+03   -0.27991E-05   -0.28298E-05  3448   0.155E-02
   1 F= -.51032111E+03 E0= -.51028782E+03  d E =-.665863E-01
